# Optical properties: Ga2Ir3Pb3O12, polymorph S58

The nominal charges in Ga2Ir3Pb3O12 are Ga +3, Ir +4, Pb +2 and O -2.

Optical properties of Ga2Ir3Pb3O12 in polymorph S58
Structure: S349 (P1), 20 atoms
Spins: collinear, with opposed sublattices, the lowest order found in this cell; U − J: none
Method: independent electrons in r²SCAN+rVV10, shifted by 1.23 eV to HSE06's gap
Left out: excitons, local fields (not in the ±; a field response has them), transitions that need a phonon, spin–orbit coupling in the spectrum, bands over 25 eV up, transitions within an open shell
Not converged: absorption just above the edge, and so its onset and a film's efficiency
Not in the ±: the shift gives a least direct gap of 1.55 eV, above HSE06's own 1.52 at its few points (S349 (P1))
Not converged with the k-mesh: the permittivity and index
Not converged with the k-mesh: the birefringence

VASP, diagonal of the static dielectric tensor before the shift (principal values and birefringence use the whole tensor)
     E(ev)        X           Y           Z
    0.000000    9.052099    9.304351   10.514477
mean from a separate sum over the same dipoles, which the values below use: 9.58

VASP, HSE06's levels at the band edges (eV)
 spin component 2
 k-point     9 :       0.5000    0.0000    0.0000
  band No.  band energies     occupation
     97       3.7157      1.00000
     98       4.0598      1.00000
     99       5.5902      0.00000
    100       5.9543      0.00000
 spin component 2
 k-point     6 :       0.3333    0.0000    0.5000
  band No.  band energies     occupation
     97       3.6564      1.00000
     98       3.8283      1.00000
     99       5.5137      0.00000
    100       5.9722      0.00000

Direct transitions in r²SCAN+rVV10, with oscillator strengths f along x, y, z
lowest: 0.324 eV at (0, 0, 0.5) in spin 1, (Ir d 50% and O p 34%) → (Ir d 70% and O p 22%), f = 0.0000, 0.0002, 0.5218

First and highest prominent peaks of the mean ε₂ below 12 eV
2.14 eV: 5.55, Ir d → Ir d 39% and O p → Ir d 21%
8.14 eV: 6.61, O p → Ir d 26% and O p → O p 18%

Gap within each spin, in r²SCAN and in HSE06, both at 500 eV on a 3×2×2 mesh plus the band edges' points, with no rVV10 (eV)
spin 1: 0.35, 1.51
spin 2: 0.31, 1.45

Colour of daylight after 10 µm (CIELAB)
after the shift: L* 0, a* 0, b* 0
with no shift: L* 0, a* 0, b* 0

Values (± is the change between k-meshes, and at least the last digit)
Gap in r²SCAN+rVV10 (eV): 0.22
Gap in HSE06 (eV): 1.45 ± 0.01
Least direct gap after the shift (eV): 1.55 ± 0.01
Gap in HSE06 with r²SCAN's spin–orbit change (eV): 0.95 ± 0.01
Mean electronic permittivity after the shift: 6.65 ± 0.34
Most that the missing bands could add to it, by the sum rule: 0.77
Mean permittivity with no shift: 9.58
Mean index at 1064 nm: 2.724 ± 0.107
Birefringence at 1064 nm without local fields: 0.203 ± 0.262
Energy at which absorption first reaches 1 per µm (eV): 1.58 ± 0.02
Absorption 0.5 eV above the least direct gap (1/µm): 20.0 ± 0.8
Ideal solar efficiency of a 500 nm film (%): 27.8 ± 1.0
Solar limit of a perfect absorber with the same gap (%): 32.7 ± 0.1

Wall time and hardware
r²SCAN+rVV10, self-consistent (for the spectrum), in VASP at 600 eV, 20 atoms of S349 (P1), 36 k-points, 117 bands: 812 s on 16 CPU cores (AMD EPYC)
r²SCAN+rVV10, dielectric function at the held density (for the spectrum), in VASP at 600 eV, 20 atoms of S349 (P1), 18 k-points, 192 bands: 212 s on 16 CPU cores (AMD EPYC)
r²SCAN+rVV10, dielectric function at the held density (for the spectrum), in VASP at 600 eV, 20 atoms of S349 (P1), 40 k-points, 192 bands: 478 s on 16 CPU cores (AMD EPYC)
r²SCAN+rVV10, dipoles at single k-points at the held density (for the spectrum), in VASP at 600 eV, 20 atoms of S349 (P1), 4 k-points, 128 bands: 54 s on 16 CPU cores (AMD EPYC)
r²SCAN, self-consistent (for HSE06's gap), in VASP at 500 eV, 20 atoms of S349 (P1), 8 k-points, 120 bands: 216 s on 16 CPU cores (AMD EPYC)
r²SCAN, continued with the band edges' points (for HSE06's gap), in VASP at 500 eV, 20 atoms of S349 (P1), 9 k-points, 120 bands: 112 s on 16 CPU cores (AMD EPYC)
HSE06, self-consistent from converged r²SCAN orbitals (for HSE06's gap), in VASP at 500 eV, 20 atoms of S349 (P1), 9 k-points, 112 bands: 3456 s on 16 CPU cores (AMD EPYC)
r²SCAN, self-consistent (for the error bar of HSE06's gap), in VASP at 500 eV, 20 atoms of S349 (P1), 8 k-points, 117 bands: 114 s on 16 CPU cores (AMD EPYC)
r²SCAN, continued with the band edges' points (for the error bar of HSE06's gap), in VASP at 500 eV, 20 atoms of S349 (P1), 8 k-points, 117 bands: 61 s on 16 CPU cores (AMD EPYC)
HSE06, self-consistent from converged r²SCAN orbitals (for the error bar of HSE06's gap), in VASP at 500 eV, 20 atoms of S349 (P1), 8 k-points, 106 bands: 999 s on 16 CPU cores (AMD EPYC)
r²SCAN, self-consistent (for the spin–orbit change), in VASP at 500 eV, 20 atoms of S349 (P1), 8 k-points, 117 bands: 124 s on 16 CPU cores (AMD EPYC)
r²SCAN, continued with the band edges' points (for the spin–orbit change), in VASP at 500 eV, 20 atoms of S349 (P1), 8 k-points, 117 bands: 68 s on 16 CPU cores (AMD EPYC)
Rough PBE steps, only to start the orbitals of spinors (for the spin–orbit change), in VASP at 500 eV, 20 atoms of S349 (P1), 8 k-points, 234 bands: 90 s on 16 CPU cores (AMD EPYC)
r²SCAN with spin–orbit coupling, self-consistent (for the spin–orbit change), in VASP at 500 eV, 20 atoms of S349 (P1), 8 k-points, 234 bands: 542 s on 16 CPU cores (AMD EPYC)
r²SCAN with spin–orbit coupling, continued with the band edges' points (for the spin–orbit change), in VASP at 500 eV, 20 atoms of S349 (P1), 8 k-points, 234 bands: 147 s on 16 CPU cores (AMD EPYC)

Further known sources of error: the limited number of empty bands.
